# A search for the easiest sulfiding for S1: Ba4SnW3O14

Its self-consistent runs, the preliminary ones and those for corrections included. Energies and band edges depend on the cutoff and k-points, and different programs and functionals share no zero
| Program | Functional | Cutoff (eV) | Cell | Å³/atom | k-points | Energy (eV) | Pressure (GPa) | Largest force (eV/Å) |
| --- | --- | --- | --- | --- | --- | --- | --- | --- |
| VASP | r2scan+rvv10 (spin) | 500 | Ba1Sn1O3 | 14.081 | 10 | −81.70146 |  | 0.0000 |
| VASP | r2scan+rvv10 | 600 | Ba1Sn1O3 | 13.992 | 8 | −81.70229 | 0.021 | 0.0000 |
| VASP | r2scan+rvv10 | 600 | Ba1Sn1O3 | 13.992 | 20 | −81.71220 | 0.075 | 0.0000 |
| VASP | r2scan+rvv10 (spin) | 500 | Ba6W4O18 | 14.838 | 6 | −563.83253 |  | 0.0820 |
| VASP | r2scan+rvv10 | 600 | Ba6W4O18 | 14.630 | 6 | −563.89474 | −0.031 | 0.0174 |
| VASP | r2scan+rvv10 | 600 | Ba6W4O18 | 14.630 | 12 | −563.89476 | −0.027 | 0.0175 |
| VASP | r2scan+rvv10 (spin) | 500 | Ba2W2O8 | 16.883 | 8 | −241.88504 |  | 0.1497 |
| VASP | r2scan+rvv10 | 600 | Ba2W2O8 | 16.572 | 5 | −241.91965 | −0.151 | 0.0100 |
| VASP | r2scan+rvv10 | 600 | Ba2W2O8 | 16.572 | 24 | −241.92040 | −0.120 | 0.0096 |
| VASP | r2scan+rvv10 | 600 | S1H2 | 650.000 | 1 | −14.82476 | −0.001 | 0.0001 |
| VASP | r2scan+rvv10 | 600 | S1H2 | 650.000 | 1 | −14.82476 | −0.001 | 0.0002 |
| VASP | r2scan+rvv10 | 600 | O1H2 | 650.000 | 1 | −15.06425 | −0.002 | 0.0013 |
| VASP | r2scan+rvv10 | 600 | O1H2 | 650.000 | 1 | −15.06426 | −0.002 | 0.0012 |
| VASP | r2scan+rvv10 (spin) | 500 | Ba4Sn4S8 | 29.901 | 7 | −293.76041 |  | 0.0815 |
| VASP | r2scan+rvv10 | 600 | Ba4Sn4S8 | 28.878 | 5 | −293.76265 | 0.001 | 0.0112 |
| VASP | r2scan+rvv10 | 600 | Ba4Sn4S8 | 28.878 | 20 | −293.77839 | 0.016 | 0.0137 |
| VASP | r2scan+rvv10 (spin) | 500 | Sn12O24 | 12.013 | 6 | −499.65001 |  | 0.0407 |
| VASP | r2scan+rvv10 | 600 | Sn12O24 | 11.934 | 6 | −499.66321 | 0.078 | 0.0116 |
| VASP | r2scan+rvv10 | 600 | Sn12O24 | 11.934 | 18 | −499.67825 | 0.017 | 0.0098 |
| VASP | r2scan+rvv10 (spin) | 500 | Ba2W2O8 | 16.811 | 14 | −241.83627 |  | 0.5511 |
| VASP | r2scan+rvv10 | 600 | Ba2W2O8 | 16.542 | 8 | −241.91957 | −0.037 | 0.0166 |
| VASP | r2scan+rvv10 | 600 | Ba2W2O8 | 16.542 | 40 | −241.92045 | −0.040 | 0.0167 |
| VASP | r2scan+rvv10 (spin) | 500 | Ba6Sn12S18 | 27.941 | 4 | −639.91778 |  | 0.0886 |
| VASP | r2scan+rvv10 | 600 | Ba6Sn12S18 | 27.040 | 3 | −640.07753 | 0.056 | 0.0024 |
| VASP | r2scan+rvv10 | 600 | Ba6Sn12S18 | 27.040 | 11 | −640.15235 | −0.017 | 0.0337 |
